# Tests for magnetic moments: KTlV6Ag2Au2O18

The nominal charges in KTlV6Ag2Au2O18 are K +1, Tl +1, V +5, Ag +1, Au +1 and O -2.

Our DFT code, spin-polarised r²SCAN, polymorph F2 (state F2-1), seeded moments: parallel (some lines and columns)
Crystal: 60 atoms, lattice volume = 809.168 Å³
Starting moments: Σ|m| = 60 μB on 60 of 60 sites
SCF iter   1: F=-163411.297182 eV  dr2=1.26e3  M=29.318 μB ∫|m|=30.612 μB
SCF iter   2: F=-164500.178353 eV  dr2=1.02e2  M=0.000 μB ∫|m|=6.139 μB
SCF iter  14: F=-164569.459983 eV  dr2=1.28e-4  M=0.000 μB ∫|m|=0.043 μB
SCF iter  26: F=-164569.460040 eV  dr2=2.63e-10  M=0.000 μB ∫|m|=0.000 μB
SCF converged after 26 iterations
Magnetization: 0.0000 μB (284.0000 up, 284.0000 down)
Absolute magnetization: 0.0001 μB (∫|ρ↑−ρ↓|, with the PAW one-centre terms)
E sigma→0 (E₀):  -164569.460040 eV

Our DFT code, spin-polarised r²SCAN, polymorph F2 (state F2-1), seeded moments: opposed 1 (some lines and columns)
Crystal: 60 atoms, lattice volume = 809.168 Å³
Starting moments: Σ|m| = 60 μB on 60 of 60 sites
SCF iter   1: F=-163552.615559 eV  dr2=1.11e3  M=9.753 μB ∫|m|=31.289 μB
SCF iter   2: F=-164508.877136 eV  dr2=8.94e1  M=0.000 μB ∫|m|=11.278 μB
SCF iter  14: F=-164569.459919 eV  dr2=1.12e-4  M=0.000 μB ∫|m|=0.077 μB
SCF iter  26: F=-164569.460040 eV  dr2=1.39e-10  M=0.000 μB ∫|m|=0.000 μB
SCF converged after 26 iterations
Magnetization: 0.0000 μB (284.0000 up, 284.0000 down)
Absolute magnetization: 0.0001 μB (∫|ρ↑−ρ↓|, with the PAW one-centre terms)
E sigma→0 (E₀):  -164569.460040 eV

Our DFT code, spin-polarised r²SCAN, polymorph F2 (state F2-1), seeded moments: opposed 2 (some lines and columns)
Crystal: 60 atoms, lattice volume = 809.168 Å³
Starting moments: Σ|m| = 60 μB on 60 of 60 sites
SCF iter   1: F=-163576.428908 eV  dr2=1.09e3  M=-4.138 μB ∫|m|=30.780 μB
SCF iter   2: F=-164509.922169 eV  dr2=8.80e1  M=0.000 μB ∫|m|=11.035 μB
SCF iter  14: F=-164569.459924 eV  dr2=1.15e-4  M=0.000 μB ∫|m|=0.072 μB
SCF iter  26: F=-164569.460040 eV  dr2=1.02e-10  M=0.000 μB ∫|m|=0.000 μB
SCF converged after 26 iterations
Magnetization: 0.0000 μB (284.0000 up, 284.0000 down)
Absolute magnetization: 0.0001 μB (∫|ρ↑−ρ↓|, with the PAW one-centre terms)
E sigma→0 (E₀):  -164569.460040 eV

Our DFT code, spin-polarised r²SCAN, polymorph F3-1, seeded moments: parallel (some lines and columns)
Crystal: 60 atoms, lattice volume = 806.849 Å³
Starting moments: Σ|m| = 60 μB on 60 of 60 sites
SCF iter   1: F=-162424.068355 eV  dr2=2.31e3  M=29.470 μB ∫|m|=30.649 μB
SCF iter   2: F=-164464.345762 eV  dr2=1.55e2  M=0.000 μB ∫|m|=6.118 μB
SCF iter  12: F=-164569.506477 eV  dr2=4.97e-4  M=0.000 μB ∫|m|=0.140 μB
SCF iter  23: F=-164569.507497 eV  dr2=2.02e-9  M=0.000 μB ∫|m|=0.000 μB
SCF converged after 23 iterations
Magnetization: 0.0000 μB (284.0000 up, 284.0000 down)
Absolute magnetization: 0.0001 μB (∫|ρ↑−ρ↓|, with the PAW one-centre terms)
E sigma→0 (E₀):  -164569.507497 eV

Our DFT code, spin-polarised r²SCAN, polymorph F3-1, seeded moments: opposed 1 (some lines and columns)
Crystal: 60 atoms, lattice volume = 806.849 Å³
Starting moments: Σ|m| = 60 μB on 60 of 60 sites
SCF iter   1: F=-162473.063932 eV  dr2=2.26e3  M=-8.697 μB ∫|m|=29.425 μB
SCF iter   2: F=-164471.503071 eV  dr2=1.45e2  M=0.000 μB ∫|m|=9.980 μB
SCF iter  13: F=-164569.507179 eV  dr2=2.20e-4  M=0.000 μB ∫|m|=0.130 μB
SCF iter  25: F=-164569.507497 eV  dr2=1.76e-10  M=0.000 μB ∫|m|=0.000 μB
SCF converged after 25 iterations
Magnetization: 0.0000 μB (284.0000 up, 284.0000 down)
Absolute magnetization: 0.0001 μB (∫|ρ↑−ρ↓|, with the PAW one-centre terms)
E sigma→0 (E₀):  -164569.507497 eV

Our DFT code, spin-polarised r²SCAN, polymorph F3-1, seeded moments: opposed 2 (some lines and columns)
Crystal: 60 atoms, lattice volume = 806.849 Å³
Starting moments: Σ|m| = 60 μB on 60 of 60 sites
SCF iter   1: F=-162416.604839 eV  dr2=2.31e3  M=-3.515 μB ∫|m|=29.615 μB
SCF iter   2: F=-164469.034901 eV  dr2=1.48e2  M=0.000 μB ∫|m|=10.072 μB
SCF iter  13: F=-164569.507122 eV  dr2=2.58e-4  M=0.000 μB ∫|m|=0.140 μB
SCF iter  25: F=-164569.507497 eV  dr2=1.74e-10  M=0.000 μB ∫|m|=0.000 μB
SCF converged after 25 iterations
Magnetization: 0.0000 μB (284.0000 up, 284.0000 down)
Absolute magnetization: 0.0001 μB (∫|ρ↑−ρ↓|, with the PAW one-centre terms)
E sigma→0 (E₀):  -164569.507497 eV

Our DFT code, spin-polarised r²SCAN, polymorph F3-1 (state F3-1, run again), seeded moments: parallel (some lines and columns)
Crystal: 60 atoms, lattice volume = 806.849 Å³
Starting moments: Σ|m| = 60 μB on 60 of 60 sites
SCF iter   1: F=-162424.068355 eV  dr2=2.31e3  M=29.470 μB ∫|m|=30.649 μB
SCF iter   2: F=-164464.345753 eV  dr2=1.55e2  M=0.000 μB ∫|m|=6.118 μB
SCF iter  12: F=-164569.506480 eV  dr2=4.97e-4  M=0.000 μB ∫|m|=0.140 μB
SCF iter  23: F=-164569.507497 eV  dr2=2.03e-9  M=0.000 μB ∫|m|=0.000 μB
SCF converged after 23 iterations
Magnetization: 0.0000 μB (284.0000 up, 284.0000 down)
Absolute magnetization: 0.0001 μB (∫|ρ↑−ρ↓|, with the PAW one-centre terms)
E sigma→0 (E₀):  -164569.507497 eV

Our DFT code, spin-polarised r²SCAN, polymorph F3-1 (state F3-1, run again), seeded moments: opposed 1 (some lines and columns)
Crystal: 60 atoms, lattice volume = 806.849 Å³
Starting moments: Σ|m| = 60 μB on 60 of 60 sites
SCF iter   1: F=-162473.063932 eV  dr2=2.26e3  M=-8.697 μB ∫|m|=29.425 μB
SCF iter   2: F=-164471.503071 eV  dr2=1.45e2  M=0.000 μB ∫|m|=9.980 μB
SCF iter  13: F=-164569.507179 eV  dr2=2.20e-4  M=0.000 μB ∫|m|=0.130 μB
SCF iter  25: F=-164569.507497 eV  dr2=1.76e-10  M=0.000 μB ∫|m|=0.000 μB
SCF converged after 25 iterations
Magnetization: 0.0000 μB (284.0000 up, 284.0000 down)
Absolute magnetization: 0.0001 μB (∫|ρ↑−ρ↓|, with the PAW one-centre terms)
E sigma→0 (E₀):  -164569.507497 eV

Our DFT code, spin-polarised r²SCAN, polymorph F3-1 (state F3-1, run again), seeded moments: opposed 2 (some lines and columns)
Crystal: 60 atoms, lattice volume = 806.849 Å³
Starting moments: Σ|m| = 60 μB on 60 of 60 sites
SCF iter   1: F=-162416.604839 eV  dr2=2.31e3  M=-3.515 μB ∫|m|=29.615 μB
SCF iter   2: F=-164469.034901 eV  dr2=1.48e2  M=0.000 μB ∫|m|=10.072 μB
SCF iter  13: F=-164569.507122 eV  dr2=2.58e-4  M=0.000 μB ∫|m|=0.140 μB
SCF iter  25: F=-164569.507497 eV  dr2=1.74e-10  M=0.000 μB ∫|m|=0.000 μB
SCF converged after 25 iterations
Magnetization: 0.0000 μB (284.0000 up, 284.0000 down)
Absolute magnetization: 0.0001 μB (∫|ρ↑−ρ↓|, with the PAW one-centre terms)
E sigma→0 (E₀):  -164569.507497 eV

Our DFT code, spin-polarised r²SCAN, polymorph S103, seeded moments: parallel (some lines and columns)
Crystal: 60 atoms, lattice volume = 827.208 Å³
Starting moments: Σ|m| = 60 μB on 60 of 60 sites
SCF iter   1: F=-162429.607358 eV  dr2=2.30e3  M=32.014 μB ∫|m|=33.007 μB
SCF iter   2: F=-164459.284569 eV  dr2=1.60e2  M=0.000 μB ∫|m|=6.053 μB
SCF iter  13: F=-164569.186142 eV  dr2=2.24e-4  M=0.000 μB ∫|m|=0.095 μB
SCF iter  24: F=-164569.186289 eV  dr2=1.52e-9  M=0.000 μB ∫|m|=0.000 μB
SCF converged after 24 iterations
Magnetization: 0.0000 μB (284.0000 up, 284.0000 down)
Absolute magnetization: 0.0001 μB (∫|ρ↑−ρ↓|, with the PAW one-centre terms)
E sigma→0 (E₀):  -164569.186289 eV

Our DFT code, spin-polarised r²SCAN, polymorph S103, seeded moments: opposed 1 (some lines and columns)
Crystal: 60 atoms, lattice volume = 827.208 Å³
Starting moments: Σ|m| = 60 μB on 60 of 60 sites
SCF iter   1: F=-162589.341170 eV  dr2=2.13e3  M=9.281 μB ∫|m|=29.402 μB
SCF iter   2: F=-164472.707230 eV  dr2=1.42e2  M=0.000 μB ∫|m|=10.498 μB
SCF iter  13: F=-164569.185848 eV  dr2=2.63e-4  M=0.000 μB ∫|m|=0.160 μB
SCF iter  25: F=-164569.186289 eV  dr2=3.15e-10  M=0.000 μB ∫|m|=0.000 μB
SCF converged after 25 iterations
Magnetization: 0.0000 μB (284.0000 up, 284.0000 down)
Absolute magnetization: 0.0002 μB (∫|ρ↑−ρ↓|, with the PAW one-centre terms)
E sigma→0 (E₀):  -164569.186289 eV

Our DFT code, spin-polarised r²SCAN, polymorph S103, seeded moments: opposed 2 (some lines and columns)
Crystal: 60 atoms, lattice volume = 827.208 Å³
Starting moments: Σ|m| = 60 μB on 60 of 60 sites
SCF iter   1: F=-162518.925651 eV  dr2=2.21e3  M=-0.045 μB ∫|m|=31.348 μB
SCF iter   2: F=-164467.232426 eV  dr2=1.49e2  M=0.000 μB ∫|m|=9.441 μB
SCF iter  13: F=-164569.185906 eV  dr2=2.13e-4  M=0.000 μB ∫|m|=0.148 μB
SCF iter  25: F=-164569.186289 eV  dr2=3.04e-10  M=0.000 μB ∫|m|=0.000 μB
SCF converged after 25 iterations
Magnetization: 0.0000 μB (284.0000 up, 284.0000 down)
Absolute magnetization: 0.0001 μB (∫|ρ↑−ρ↓|, with the PAW one-centre terms)
E sigma→0 (E₀):  -164569.186289 eV

Our DFT code, spin-polarised r²SCAN, polymorph S112, seeded moments: parallel (some lines and columns)
Crystal: 60 atoms, lattice volume = 799.328 Å³
Starting moments: Σ|m| = 60 μB on 60 of 60 sites
SCF iter   1: F=-162226.172428 eV  dr2=2.53e3  M=30.424 μB ∫|m|=31.528 μB
SCF iter   2: F=-164455.171908 eV  dr2=1.68e2  M=0.000 μB ∫|m|=6.096 μB
SCF iter  13: F=-164569.128160 eV  dr2=2.52e-4  M=0.000 μB ∫|m|=0.108 μB
SCF iter  24: F=-164569.128342 eV  dr2=2.00e-9  M=0.000 μB ∫|m|=0.000 μB
SCF converged after 24 iterations
Magnetization: 0.0000 μB (284.0000 up, 284.0000 down)
Absolute magnetization: 0.0001 μB (∫|ρ↑−ρ↓|, with the PAW one-centre terms)
E sigma→0 (E₀):  -164569.128342 eV

Our DFT code, spin-polarised r²SCAN, polymorph S112, seeded moments: opposed 1 (some lines and columns)
Crystal: 60 atoms, lattice volume = 799.328 Å³
Starting moments: Σ|m| = 60 μB on 60 of 60 sites
SCF iter   1: F=-162207.929871 eV  dr2=2.54e3  M=8.039 μB ∫|m|=26.396 μB
SCF iter   2: F=-164461.830860 eV  dr2=1.59e2  M=0.000 μB ∫|m|=10.505 μB
SCF iter  14: F=-164569.128204 eV  dr2=9.28e-5  M=0.000 μB ∫|m|=0.090 μB
SCF iter  26: F=-164569.128342 eV  dr2=7.15e-11  M=0.000 μB ∫|m|=0.000 μB
SCF converged after 26 iterations
Magnetization: 0.0000 μB (284.0000 up, 284.0000 down)
Absolute magnetization: 0.0001 μB (∫|ρ↑−ρ↓|, with the PAW one-centre terms)
E sigma→0 (E₀):  -164569.128342 eV

Our DFT code, spin-polarised r²SCAN, polymorph S112, seeded moments: opposed 2 (some lines and columns)
Crystal: 60 atoms, lattice volume = 799.328 Å³
Starting moments: Σ|m| = 60 μB on 60 of 60 sites
SCF iter   1: F=-162152.710852 eV  dr2=2.60e3  M=0.271 μB ∫|m|=27.435 μB
SCF iter   2: F=-164459.869171 eV  dr2=1.62e2  M=0.000 μB ∫|m|=9.918 μB
SCF iter  13: F=-164569.127940 eV  dr2=2.71e-4  M=0.000 μB ∫|m|=0.152 μB
SCF iter  25: F=-164569.128342 eV  dr2=2.19e-10  M=0.000 μB ∫|m|=0.000 μB
SCF converged after 25 iterations
Magnetization: 0.0000 μB (284.0000 up, 284.0000 down)
Absolute magnetization: 0.0001 μB (∫|ρ↑−ρ↓|, with the PAW one-centre terms)
E sigma→0 (E₀):  -164569.128342 eV

Our DFT code, spin-polarised r²SCAN, polymorph S123, seeded moments: parallel (some lines and columns)
Crystal: 60 atoms, lattice volume = 799.342 Å³
Starting moments: Σ|m| = 60 μB on 60 of 60 sites
SCF iter   1: F=-161992.808332 eV  dr2=2.78e3  M=31.163 μB ∫|m|=32.197 μB
SCF iter   2: F=-164444.511136 eV  dr2=1.83e2  M=0.000 μB ∫|m|=6.053 μB
SCF iter  13: F=-164569.165978 eV  dr2=1.79e-4  M=0.000 μB ∫|m|=0.109 μB
SCF iter  24: F=-164569.166142 eV  dr2=1.85e-9  M=0.000 μB ∫|m|=0.000 μB
SCF converged after 24 iterations
Magnetization: 0.0000 μB (284.0000 up, 284.0000 down)
Absolute magnetization: 0.0001 μB (∫|ρ↑−ρ↓|, with the PAW one-centre terms)
E sigma→0 (E₀):  -164569.166142 eV

Our DFT code, spin-polarised r²SCAN, polymorph S123, seeded moments: opposed 1 (some lines and columns)
Crystal: 60 atoms, lattice volume = 799.342 Å³
Starting moments: Σ|m| = 60 μB on 60 of 60 sites
SCF iter   1: F=-162076.007625 eV  dr2=2.68e3  M=6.093 μB ∫|m|=28.857 μB
SCF iter   2: F=-164454.064210 eV  dr2=1.70e2  M=0.000 μB ∫|m|=10.573 μB
SCF iter  14: F=-164569.165984 eV  dr2=9.91e-5  M=0.000 μB ∫|m|=0.093 μB
SCF iter  26: F=-164569.166142 eV  dr2=6.66e-11  M=0.000 μB ∫|m|=0.000 μB
SCF converged after 26 iterations
Magnetization: 0.0000 μB (284.0000 up, 284.0000 down)
Absolute magnetization: 0.0001 μB (∫|ρ↑−ρ↓|, with the PAW one-centre terms)
E sigma→0 (E₀):  -164569.166142 eV

Our DFT code, spin-polarised r²SCAN, polymorph S123, seeded moments: opposed 2 (some lines and columns)
Crystal: 60 atoms, lattice volume = 799.342 Å³
Starting moments: Σ|m| = 60 μB on 60 of 60 sites
SCF iter   1: F=-161996.453994 eV  dr2=2.77e3  M=-3.357 μB ∫|m|=28.954 μB
SCF iter   2: F=-164451.150782 eV  dr2=1.74e2  M=0.000 μB ∫|m|=9.105 μB
SCF iter  14: F=-164569.165987 eV  dr2=6.78e-5  M=0.000 μB ∫|m|=0.093 μB
SCF iter  26: F=-164569.166142 eV  dr2=9.07e-11  M=0.000 μB ∫|m|=0.000 μB
SCF converged after 26 iterations
Magnetization: 0.0000 μB (284.0000 up, 284.0000 down)
Absolute magnetization: 0.0001 μB (∫|ρ↑−ρ↓|, with the PAW one-centre terms)
E sigma→0 (E₀):  -164569.166142 eV

Our DFT code, spin-polarised r²SCAN, polymorph S185, seeded moments: parallel (some lines and columns)
Crystal: 60 atoms, lattice volume = 790.088 Å³
Starting moments: Σ|m| = 60 μB on 60 of 60 sites
SCF iter   1: F=-162397.045779 eV  dr2=2.34e3  M=30.192 μB ∫|m|=31.252 μB
SCF iter   2: F=-164466.407786 eV  dr2=1.51e2  M=0.000 μB ∫|m|=6.024 μB
SCF iter  12: F=-164569.034009 eV  dr2=3.92e-4  M=0.000 μB ∫|m|=0.147 μB
SCF iter  23: F=-164569.035154 eV  dr2=2.94e-9  M=0.000 μB ∫|m|=0.000 μB
SCF converged after 23 iterations
Magnetization: 0.0000 μB (284.0000 up, 284.0000 down)
Absolute magnetization: 0.0001 μB (∫|ρ↑−ρ↓|, with the PAW one-centre terms)
E sigma→0 (E₀):  -164569.035154 eV

Our DFT code, spin-polarised r²SCAN, polymorph S185, seeded moments: opposed 1 (some lines and columns)
Crystal: 60 atoms, lattice volume = 790.088 Å³
Starting moments: Σ|m| = 60 μB on 60 of 60 sites
SCF iter   1: F=-162429.801892 eV  dr2=2.30e3  M=8.296 μB ∫|m|=28.320 μB
SCF iter   2: F=-164474.250709 eV  dr2=1.41e2  M=0.000 μB ∫|m|=10.657 μB
SCF iter  13: F=-164569.034752 eV  dr2=2.47e-4  M=0.000 μB ∫|m|=0.149 μB
SCF iter  25: F=-164569.035154 eV  dr2=8.89e-11  M=0.000 μB ∫|m|=0.000 μB
SCF converged after 25 iterations
Magnetization: 0.0000 μB (284.0000 up, 284.0000 down)
Absolute magnetization: 0.0001 μB (∫|ρ↑−ρ↓|, with the PAW one-centre terms)
E sigma→0 (E₀):  -164569.035154 eV

Our DFT code, spin-polarised r²SCAN, polymorph S185, seeded moments: opposed 2 (some lines and columns)
Crystal: 60 atoms, lattice volume = 790.088 Å³
Starting moments: Σ|m| = 60 μB on 60 of 60 sites
SCF iter   1: F=-162424.172930 eV  dr2=2.31e3  M=0.179 μB ∫|m|=29.623 μB
SCF iter   2: F=-164471.303973 eV  dr2=1.45e2  M=0.000 μB ∫|m|=9.517 μB
SCF iter  13: F=-164569.034844 eV  dr2=1.77e-4  M=0.000 μB ∫|m|=0.132 μB
SCF iter  25: F=-164569.035154 eV  dr2=1.04e-10  M=0.000 μB ∫|m|=0.000 μB
SCF converged after 25 iterations
Magnetization: 0.0000 μB (284.0000 up, 284.0000 down)
Absolute magnetization: 0.0001 μB (∫|ρ↑−ρ↓|, with the PAW one-centre terms)
E sigma→0 (E₀):  -164569.035154 eV

Our DFT code, spin-polarised r²SCAN, polymorph S44, seeded moments: parallel (some lines and columns)
Crystal: 60 atoms, lattice volume = 810.111 Å³
Starting moments: Σ|m| = 60 μB on 60 of 60 sites
SCF iter   1: F=-163237.662265 eV  dr2=1.45e3  M=28.533 μB ∫|m|=29.740 μB
SCF iter   2: F=-164492.480449 eV  dr2=1.13e2  M=0.000 μB ∫|m|=6.089 μB
SCF iter  13: F=-164569.285843 eV  dr2=2.05e-4  M=0.000 μB ∫|m|=0.102 μB
SCF iter  24: F=-164569.286000 eV  dr2=1.69e-9  M=0.000 μB ∫|m|=0.000 μB
SCF converged after 24 iterations
Magnetization: 0.0000 μB (284.0000 up, 284.0000 down)
Absolute magnetization: 0.0001 μB (∫|ρ↑−ρ↓|, with the PAW one-centre terms)
E sigma→0 (E₀):  -164569.286000 eV

Our DFT code, spin-polarised r²SCAN, polymorph S44, seeded moments: opposed 1 (some lines and columns)
Crystal: 60 atoms, lattice volume = 810.111 Å³
Starting moments: Σ|m| = 60 μB on 60 of 60 sites
SCF iter   1: F=-163417.750266 eV  dr2=1.26e3  M=10.700 μB ∫|m|=30.353 μB
SCF iter   2: F=-164503.678821 eV  dr2=9.73e1  M=0.000 μB ∫|m|=11.348 μB
SCF iter  13: F=-164569.285611 eV  dr2=2.18e-4  M=0.000 μB ∫|m|=0.149 μB
SCF iter  25: F=-164569.286000 eV  dr2=2.13e-10  M=0.000 μB ∫|m|=0.000 μB
SCF converged after 25 iterations
Magnetization: 0.0000 μB (284.0000 up, 284.0000 down)
Absolute magnetization: 0.0002 μB (∫|ρ↑−ρ↓|, with the PAW one-centre terms)
E sigma→0 (E₀):  -164569.286000 eV

Our DFT code, spin-polarised r²SCAN, polymorph S44, seeded moments: opposed 2 (some lines and columns)
Crystal: 60 atoms, lattice volume = 810.111 Å³
Starting moments: Σ|m| = 60 μB on 60 of 60 sites
SCF iter   1: F=-163317.047522 eV  dr2=1.36e3  M=3.395 μB ∫|m|=30.205 μB
SCF iter   2: F=-164498.060536 eV  dr2=1.05e2  M=0.000 μB ∫|m|=9.688 μB
SCF iter  13: F=-164569.285660 eV  dr2=1.69e-4  M=0.000 μB ∫|m|=0.136 μB
SCF iter  25: F=-164569.286000 eV  dr2=2.92e-10  M=0.000 μB ∫|m|=0.000 μB
SCF converged after 25 iterations
Magnetization: 0.0000 μB (284.0000 up, 284.0000 down)
Absolute magnetization: 0.0001 μB (∫|ρ↑−ρ↓|, with the PAW one-centre terms)
E sigma→0 (E₀):  -164569.286000 eV

Our DFT code, spin-polarised r²SCAN, polymorph S876 (state S808), seeded moments: parallel (some lines and columns)
Crystal: 60 atoms, lattice volume = 890.202 Å³
Starting moments: Σ|m| = 60 μB on 60 of 60 sites
SCF iter   1: F=-162637.377280 eV  dr2=2.10e3  M=24.252 μB ∫|m|=25.896 μB
SCF iter   2: F=-164467.058496 eV  dr2=1.54e2  M=0.000 μB ∫|m|=6.456 μB
SCF iter  12: F=-164568.557507 eV  dr2=9.76e-4  M=0.000 μB ∫|m|=0.171 μB
SCF iter  23: F=-164568.558733 eV  dr2=2.69e-9  M=0.000 μB ∫|m|=0.000 μB
SCF converged after 23 iterations
Magnetization: 0.0000 μB (284.0000 up, 284.0000 down)
Absolute magnetization: 0.0002 μB (∫|ρ↑−ρ↓|, with the PAW one-centre terms)
E sigma→0 (E₀):  -164568.558733 eV

Our DFT code, spin-polarised r²SCAN, polymorph S876 (state S808), seeded moments: opposed 1 (some lines and columns)
Crystal: 60 atoms, lattice volume = 890.202 Å³
Starting moments: Σ|m| = 60 μB on 60 of 60 sites
SCF iter   1: F=-162694.971504 eV  dr2=2.03e3  M=1.028 μB ∫|m|=26.426 μB
SCF iter   2: F=-164471.453281 eV  dr2=1.47e2  M=0.000 μB ∫|m|=10.346 μB
SCF iter  13: F=-164568.558339 eV  dr2=3.56e-4  M=0.000 μB ∫|m|=0.148 μB
SCF iter  24: F=-164568.558733 eV  dr2=8.11e-10  M=0.000 μB ∫|m|=0.000 μB
SCF converged after 24 iterations
Magnetization: 0.0000 μB (284.0000 up, 284.0000 down)
Absolute magnetization: 0.0001 μB (∫|ρ↑−ρ↓|, with the PAW one-centre terms)
E sigma→0 (E₀):  -164568.558733 eV

Our DFT code, spin-polarised r²SCAN, polymorph S876 (state S808), seeded moments: opposed 2 (some lines and columns)
Crystal: 60 atoms, lattice volume = 890.202 Å³
Starting moments: Σ|m| = 60 μB on 60 of 60 sites
SCF iter   1: F=-162724.414894 eV  dr2=2.00e3  M=-4.476 μB ∫|m|=25.993 μB
SCF iter   2: F=-164472.732100 eV  dr2=1.45e2  M=0.000 μB ∫|m|=10.292 μB
SCF iter  14: F=-164568.558573 eV  dr2=1.58e-4  M=0.000 μB ∫|m|=0.092 μB
SCF iter  26: F=-164568.558733 eV  dr2=5.75e-11  M=0.000 μB ∫|m|=0.000 μB
SCF converged after 26 iterations
Magnetization: 0.0000 μB (284.0000 up, 284.0000 down)
Absolute magnetization: 0.0001 μB (∫|ρ↑−ρ↓|, with the PAW one-centre terms)
E sigma→0 (E₀):  -164568.558733 eV
